# A swap for S16: KRbAgSn3F9

Its self-consistent runs, the preliminary ones and those for corrections included. Energies and band edges depend on the cutoff and k-points, and different programs and functionals share no zero. A gap that is reported also takes in k-points off these meshes
| Program | Functional | Cutoff (eV) | Cell | Å³/atom | k-points | Energy (eV) | Band edges on its mesh (eV) | Pressure (GPa) | Largest force (eV/Å) |
| --- | --- | --- | --- | --- | --- | --- | --- | --- | --- |
| Our DFT code | r2scan+rvv10 | 500 | Rb4K4Ag4Sn12F36 | 18.089 | 7 | −151305.71552 | 4.8817 7.2823 | −0.214 | 0.0767 |
| Our DFT code | r2scan+rvv10 | 500 | Rb4K4Ag4Sn12F36 | 18.035 | 7 | −151305.72078 | 4.9261 7.3224 | 0.001 | 0.0047 |
| Our DFT code | r2scan+rvv10 | 500 | Rb4K4Ag4Sn12F36 | 18.035 | 23 | −151305.72143 | 4.9179 7.3223 | 0.001 | 0.0048 |
| Our DFT code | r2scan+rvv10 | 500 | Rb8K8Ag8Sn24F72 | 18.035 | 3 | −302611.08092 | 4.8550 7.3051 | 0.115 | 0.0038 |
| Our DFT code | r2scan+rvv10 (spin) | 500 | Rb8K8Ag8Sn24F72 | 18.035 | 3 | −302611.08092 | 4.8550 7.3051 | 0.115 | 0.0038 |
| Our DFT code | r2scan+rvv10 | 500 | K8Rb8Ag8Sn24F72 | 18.035 | 3 | −302611.06464 | 4.8515 7.3148 | 0.121 | 0.0071 |
| Our DFT code | r2scan+rvv10 (spin) | 500 | K8Rb8Ag8Sn24F72 | 18.035 | 3 | −302611.06464 | 4.8515 7.3148 | 0.121 | 0.0071 |
| Our DFT code | r2scan+rvv10 | 500 | Rb8K8Ag8Sn24F72 | 18.035 | 3 | −302611.07883 | 4.8631 7.3106 | 0.108 | 0.0054 |
| Our DFT code | r2scan+rvv10 (spin) | 500 | Rb8K8Ag8Sn24F72 | 18.035 | 3 | −302611.07883 | 4.8630 7.3105 | 0.108 | 0.0054 |
| Our DFT code | r2scan+rvv10 | 500 | Rb4K4Ag4Sn12F36 | 18.035 | 10 | −151305.72148 | 4.9260 7.3223 | 0.000 | 0.0048 |
| Our DFT code | r2scan+rvv10 | 500 | Rb4K4Ag4Sn12F36 | 18.035 | 7 | −151305.72078 | 4.9261 7.3224 |  |  |
| Our DFT code | r2scan+rvv10 | 500 | Rb4K4Ag4Sn12F36 | 18.035 | 6 | −151305.72273 | 4.9250 7.3222 | −0.000 | 0.0051 |
| Our DFT code | r2scan+rvv10 | 500 | Rb8K8Ag8Sn24F72 | 18.035 | 6 | −302611.08035 | 4.8568 7.3051 | 0.116 | 0.0042 |
| Our DFT code | r2scan+rvv10 | 500 | Rb8K8Ag8Sn24F72 | 18.035 | 6 | −302611.07827 | 4.8634 7.3106 | 0.108 | 0.0066 |
| Our DFT code | r2scan+rvv10 | 500 | K8Rb8Ag8Sn24F72 | 18.035 | 6 | −302611.06412 | 4.8506 7.3149 | 0.122 | 0.0077 |
| Our DFT code | r2scan+rvv10 | 500 | Rb8K8Ag8Sn24F72 | 18.035 | 3 | −302611.22179 | 4.8461 7.2990 | 0.063 | 0.0078 |
